# A search for the voltage window for S1289: KRbTlV3Cl9

Its self-consistent runs, the preliminary ones and those for corrections included. Energies and band edges depend on the cutoff and k-points, and different programs and functionals share no zero
| Program | Functional | Cutoff (eV) | Cell | Å³/atom | k-points | Energy (eV) | Pressure (GPa) | Largest force (eV/Å) |
| --- | --- | --- | --- | --- | --- | --- | --- | --- |
| VASP | r2scan+rvv10 (spin) | 500 | K4V4Cl12 | 24.058 | 6 | −204.39058 |  | 0.0590 |
| VASP | r2scan+rvv10 (spin) | 600 | K4V4Cl12 | 23.016 | 5 | −204.56524 | 0.016 | 0.0013 |
| VASP | r2scan+rvv10 | 500 | K4V4Cl12 | 23.016 | 6 | −195.14836 |  | 1.2674 |
| VASP | r2scan+rvv10 (spin) | 500 | K4V4Cl12 | 23.016 | 6 | −204.47406 |  | 0.0079 |
| VASP | r2scan+rvv10 (spin) | 500 | K4V4Cl12 | 23.016 | 6 | −204.52095 |  | 0.1780 |
| VASP | r2scan+rvv10 (spin) | 500 | K4V4Cl12 | 23.016 | 6 | −204.47384 |  | 0.0045 |
| VASP | r2scan+rvv10 (spin) | 500 | K8V8Cl24 | 23.016 | 6 | −409.00773 |  | 0.1019 |
| VASP | r2scan+rvv10 (spin) | 500 | K4V4Cl12 | 23.016 | 8 | −204.47427 |  | 0.0088 |
| VASP | r2scan+rvv10 (spin) | 600 | K4V4Cl12 | 23.016 | 16 | −204.61325 | −0.016 | 0.1764 |
| VASP | r2scan+rvv10 (spin) | 500 | Rb2V2Cl6 | 27.621 | 6 | −117.65995 |  | 0.0023 |
| VASP | r2scan+rvv10 (spin) | 600 | Rb2V2Cl6 | 25.512 | 6 | −117.80917 | −0.013 | 0.0022 |
| VASP | r2scan+rvv10 | 500 | Rb2V2Cl6 | 25.512 | 6 | −113.56335 |  | 0.3745 |
| VASP | r2scan+rvv10 (spin) | 500 | Rb2V2Cl6 | 25.512 | 6 | −117.76266 |  | 0.0108 |
| VASP | r2scan+rvv10 (spin) | 500 | Rb2V2Cl6 | 25.512 | 6 | −118.05392 |  | 0.0095 |
| VASP | r2scan+rvv10 (spin) | 500 | Rb4V4Cl12 | 25.512 | 12 | −235.84569 |  | 0.5709 |
| VASP | r2scan+rvv10 (spin) | 500 | Rb2V2Cl6 | 25.512 | 12 | −117.76364 |  | 0.0109 |
| VASP | r2scan+rvv10 (spin) | 600 | Rb2V2Cl6 | 24.836 | 6 | −118.15012 | 0.018 | 0.0004 |
| VASP | r2scan+rvv10 (spin) | 500 | V2Tl2Cl6 | 25.691 | 6 | −186.52547 |  | 0.0070 |
| VASP | r2scan+rvv10 (spin) | 600 | V2Tl2Cl6 | 24.633 | 6 | −186.61075 | 0.014 | 0.0004 |
| VASP | r2scan+rvv10 | 500 | V2Tl2Cl6 | 24.633 | 6 | −182.46706 |  | 0.4292 |
| VASP | r2scan+rvv10 (spin) | 500 | V2Tl2Cl6 | 24.633 | 6 | −186.56206 |  | 0.0100 |
| VASP | r2scan+rvv10 (spin) | 500 | V2Tl2Cl6 | 24.633 | 6 | −186.85141 |  | 0.0097 |
| VASP | r2scan+rvv10 (spin) | 500 | V4Tl4Cl12 | 24.633 | 12 | −373.43407 |  | 0.5833 |
| VASP | r2scan+rvv10 (spin) | 500 | V2Tl2Cl6 | 24.633 | 12 | −186.55974 |  | 0.0125 |
| VASP | r2scan+rvv10 (spin) | 600 | V2Tl2Cl6 | 24.057 | 6 | −186.94861 | −0.001 | 0.0023 |
| VASP | r2scan+rvv10 (spin) | 600 | V2Tl2Cl6 | 24.057 | 15 | −186.94676 | 0.090 | 0.0002 |
| VASP | r2scan+rvv10 (spin) | 500 | V1Cl2 | 23.283 | 12 | −32.47643 |  | 0.0186 |
| VASP | r2scan+rvv10 (spin) | 600 | V1Cl2 | 21.548 | 12 | −32.51724 | 0.001 | 0.0000 |
| VASP | r2scan+rvv10 (spin) | 600 | V1Cl2 | 21.509 | 12 | −32.51723 | 0.005 | 0.0009 |
| VASP | r2scan+rvv10 | 500 | V1Cl2 | 21.509 | 17 | −30.47565 |  | 0.1478 |
| VASP | r2scan+rvv10 (spin) | 500 | V1Cl2 | 21.509 | 17 | −32.49703 |  | 0.0064 |
| VASP | r2scan+rvv10 (spin) | 500 | V2Cl4 | 21.509 | 25 | −65.06711 |  | 0.1052 |
| VASP | r2scan+rvv10 (spin) | 500 | V1Cl2 | 21.509 | 24 | −32.49769 |  | 0.0065 |
| VASP | r2scan+rvv10 (spin) | 500 | V2Cl4 | 21.509 | 10 | −64.99311 |  | 0.0052 |
| VASP | r2scan+rvv10 (spin) | 500 | V2Cl4 | 21.509 | 28 | −65.06648 |  | 0.1031 |
| VASP | r2scan+rvv10 (spin) | 500 | V4Cl8 | 21.509 | 13 | −130.13439 |  | 0.1043 |
| VASP | r2scan+rvv10 (spin) | 600 | V2Cl4 | 21.079 | 9 | −65.14291 | 0.013 | 0.0021 |
| VASP | r2scan+rvv10 (spin) | 500 | K8V2Cl12 | 27.751 | 6 | −213.08651 |  | 0.0601 |
| VASP | r2scan+rvv10 (spin) | 600 | K8V2Cl12 | 26.789 | 4 | −213.21062 | 0.002 | 0.0020 |
| VASP | r2scan+rvv10 | 500 | K8V2Cl12 | 26.789 | 6 | −207.57199 |  | 0.2328 |
| VASP | r2scan+rvv10 (spin) | 500 | K8V2Cl12 | 26.789 | 6 | −213.14607 |  | 0.0055 |
| VASP | r2scan+rvv10 (spin) | 500 | K8V2Cl12 | 26.789 | 6 | −213.14687 |  | 0.0040 |
| VASP | r2scan+rvv10 (spin) | 600 | K8V2Cl12 | 26.789 | 8 | −213.21062 | 0.049 | 0.0021 |
| VASP | r2scan+rvv10 (spin) | 500 | K1V2Cl6 | 27.208 | 7 | −90.86655 |  | 0.1004 |
| VASP | r2scan+rvv10 (spin) | 600 | K1V2Cl6 | 25.893 | 9 | −90.96586 | 0.002 | 0.0019 |
| VASP | r2scan+rvv10 | 500 | K1V2Cl6 | 25.893 | 16 | −87.31860 |  | 0.1342 |
| VASP | r2scan+rvv10 (spin) | 500 | K1V2Cl6 | 25.893 | 16 | −90.91925 |  | 0.0041 |
| VASP | r2scan+rvv10 (spin) | 500 | K1V2Cl6 | 25.893 | 16 | −90.76549 |  | 0.0854 |
| VASP | r2scan+rvv10 (spin) | 500 | K2V4Cl12 | 25.893 | 10 | −181.83674 |  | 0.0033 |
| VASP | r2scan+rvv10 (spin) | 500 | K1V2Cl6 | 25.893 | 17 | −90.92001 |  | 0.0049 |
| VASP | r2scan+rvv10 (spin) | 500 | K2V4Cl12 | 25.893 | 17 | −181.81528 |  | 0.1623 |
| VASP | r2scan+rvv10 (spin) | 500 | K1V2Cl6 | 25.893 | 18 | −90.91937 |  | 0.0042 |
| VASP | r2scan+rvv10 (spin) | 500 | K1V2Cl6 | 25.889 | 24 | −90.94982 |  | 0.1815 |
| VASP | r2scan+rvv10 (spin) | 500 | K1V2Cl6 | 25.893 | 13 | −90.91868 |  | 0.0063 |
| VASP | r2scan+rvv10 (spin) | 500 | K1V2Cl6 | 25.889 | 24 | −90.93708 |  | 0.2632 |
| VASP | r2scan+rvv10 (spin) | 500 | K1V2Cl6 | 25.889 | 24 | −90.84212 |  | 0.1405 |
| VASP | r2scan+rvv10 (spin) | 500 | K1V2Cl6 | 25.889 | 24 | −90.84183 |  | 0.1729 |
| VASP | r2scan+rvv10 (spin) | 600 | K1V2Cl6 | 25.832 | 10 | −91.02385 | 0.013 | 0.0183 |
| VASP | r2scan+rvv10 (spin) | 600 | K1V2Cl6 | 25.893 | 40 | −90.96651 | 0.089 | 0.0020 |
| VASP | r2scan+rvv10 (spin) | 600 | K1V2Cl6 | 25.832 | 32 | −91.02098 | 0.119 | 0.0134 |
| VASP | r2scan+rvv10 (spin) | 600 | K1V2Cl6 | 25.832 | 74 | −91.02148 | 0.118 | 0.0125 |
| VASP | r2scan+rvv10 (spin) | 500 | K1V2Cl6 | 25.832 | 22 | −90.97361 |  | 0.0158 |
| VASP | r2scan+rvv10 (spin) | 500 | K1V2Cl6 | 25.832 | 22 | −90.86360 |  | 0.1394 |
| VASP | r2scan+rvv10 (spin) | 500 | K2V4Cl12 | 25.832 | 12 | −181.79285 |  | 0.2196 |
| VASP | r2scan+rvv10 (spin) | 500 | K2V4Cl12 | 25.832 | 15 | −181.78236 |  | 0.2811 |
| VASP | r2scan+rvv10 (spin) | 500 | K1V2Cl6 | 25.832 | 24 | −90.89910 |  | 0.2206 |
| VASP | r2scan+rvv10 (spin) | 600 | K2V4Cl12 | 25.904 | 10 | −181.92395 | −0.004 | 0.0051 |
| VASP | r2scan+rvv10 (spin) | 600 | K2V4Cl12 | 25.904 | 39 | −181.92351 | 0.077 | 0.0033 |
| VASP | r2scan+rvv10 (spin) | 500 | Tl6V4Cl18 | 27.319 | 3 | −524.27168 |  | 0.3373 |
| VASP | r2scan+rvv10 (spin) | 600 | Tl6V4Cl18 | 25.213 | 3 | −524.72491 | −0.001 | 0.0035 |
| VASP | r2scan+rvv10 (spin) | 600 | Tl6V4Cl18 | 25.213 | 14 | −524.72373 | 0.033 | 0.0054 |
| VASP | r2scan+rvv10 | 500 | Tl6V4Cl18 | 25.213 | 8 | −519.25432 |  | 1.3828 |
| VASP | r2scan+rvv10 (spin) | 500 | Tl6V4Cl18 | 25.213 | 8 | −524.61469 |  | 0.0131 |
| VASP | r2scan+rvv10 (spin) | 500 | Tl6V4Cl18 | 25.213 | 8 | −523.80954 |  | 0.4885 |
| VASP | r2scan+rvv10 (spin) | 500 | Tl6V4Cl18 | 25.213 | 8 | −524.61840 |  | 0.0121 |
| VASP | r2scan+rvv10 (spin) | 600 | Tl6V4Cl18 | 25.213 | 10 | −524.72737 | 0.022 | 0.0059 |
| VASP | r2scan+rvv10 (spin) | 500 | V6Cl16 | 25.351 | 3 | −223.83118 |  | 0.0556 |
| VASP | r2scan+rvv10 (spin) | 600 | V6Cl16 | 22.267 | 6 | −224.30503 | −0.076 | 0.0269 |
| VASP | r2scan+rvv10 (spin) | 600 | V6Cl16 | 22.348 | 6 | −224.30551 | 0.001 | 0.0085 |
| VASP | r2scan+rvv10 | 500 | V6Cl16 | 22.348 | 7 | −215.16060 |  | 0.0749 |
| VASP | r2scan+rvv10 (spin) | 500 | V6Cl16 | 22.348 | 7 | −224.19783 |  | 0.0152 |
| VASP | r2scan+rvv10 (spin) | 500 | V6Cl16 | 22.348 | 13 | −224.06859 |  | 0.2080 |
| VASP | r2scan+rvv10 (spin) | 500 | V6Cl16 | 22.348 | 7 | −224.18884 |  | 0.0097 |
| VASP | r2scan+rvv10 (spin) | 600 | V6Cl16 | 22.348 | 6 | −224.29685 | −0.006 | 0.0038 |
| VASP | r2scan+rvv10 (spin) | 600 | V6Cl16 | 22.348 | 24 | −224.33126 | 0.040 | 0.0066 |
| VASP | r2scan+rvv10 (spin) | 600 | V6Cl16 | 22.348 | 24 | −224.32219 | 0.064 | 0.0044 |
| VASP | r2scan+rvv10 (spin) | 500 | V6Cl16 | 25.351 | 7 | −223.85523 |  | 0.0547 |
| VASP | r2scan+rvv10 (spin) | 500 | V6Cl16 | 25.351 | 13 | −223.70489 |  | 0.1781 |
| VASP | r2scan+rvv10 (spin) | 500 | V6Cl16 | 25.351 | 7 | −223.85315 |  | 0.0534 |
| VASP | r2scan+rvv10 (spin) | 500 | Rb6V4Cl18 | 28.585 | 3 | −317.68149 |  | 0.3909 |
| VASP | r2scan+rvv10 (spin) | 600 | Rb6V4Cl18 | 26.146 | 3 | −318.11527 | −0.004 | 0.0023 |
| VASP | r2scan+rvv10 (spin) | 600 | Rb6V4Cl18 | 26.146 | 14 | −318.11634 | 0.067 | 0.0017 |
| VASP | r2scan+rvv10 | 500 | Rb6V4Cl18 | 26.146 | 8 | −312.39449 |  | 1.2230 |
| VASP | r2scan+rvv10 (spin) | 500 | Rb6V4Cl18 | 26.146 | 8 | −318.01481 |  | 0.0121 |
| VASP | r2scan+rvv10 (spin) | 500 | Rb6V4Cl18 | 26.146 | 8 | −317.12437 |  | 0.4456 |
| VASP | r2scan+rvv10 (spin) | 500 | Rb6V4Cl18 | 26.146 | 8 | −318.01045 |  | 0.0063 |
| VASP | r2scan+rvv10 (spin) | 600 | Rb6V4Cl18 | 26.146 | 10 | −318.11636 | 0.065 | 0.0025 |
| VASP | r2scan+rvv10 (spin) | 500 | V1Cl2 | 23.899 | 10 | −32.46482 |  | 0.0207 |
| VASP | r2scan+rvv10 (spin) | 600 | V1Cl2 | 21.766 | 8 | −32.51524 | −0.018 | 0.0000 |
| VASP | r2scan+rvv10 (spin) | 600 | V1Cl2 | 21.691 | 8 | −32.51541 | 0.024 | 0.0019 |
| VASP | r2scan+rvv10 | 500 | V1Cl2 | 21.691 | 10 | −30.44333 |  | 0.1813 |
| VASP | r2scan+rvv10 (spin) | 500 | V1Cl2 | 21.691 | 10 | −32.49519 |  | 0.0103 |
| VASP | r2scan+rvv10 (spin) | 500 | V2Cl4 | 21.691 | 13 | −65.06285 |  | 0.1037 |
| VASP | r2scan+rvv10 (spin) | 500 | V2Cl4 | 21.691 | 8 | −64.99159 |  | 0.0065 |
| VASP | r2scan+rvv10 (spin) | 500 | V1Cl2 | 21.691 | 16 | −32.49540 |  | 0.0106 |
| VASP | r2scan+rvv10 (spin) | 500 | V2Cl4 | 21.691 | 21 | −65.06386 |  | 0.1074 |
| VASP | r2scan+rvv10 (spin) | 500 | V1Cl2 | 21.691 | 20 | −32.49519 |  | 0.0105 |
| VASP | r2scan+rvv10 (spin) | 500 | V4Cl8 | 21.691 | 21 | −130.12730 |  | 0.1062 |
| VASP | r2scan+rvv10 (spin) | 500 | V1Cl2 | 21.691 | 35 | −32.49541 |  | 0.0106 |
| VASP | r2scan+rvv10 (spin) | 600 | V2Cl4 | 21.175 | 11 | −65.14164 | 0.006 | 0.0028 |
| VASP | r2scan+rvv10 (spin) | 500 | K5V3Cl12 | 26.712 | 6 | −197.61013 |  | 0.0609 |
| VASP | r2scan+rvv10 (spin) | 600 | K5V3Cl12 | 25.269 | 8 | −197.82407 | −0.006 | 0.0030 |
| VASP | r2scan+rvv10 | 500 | K5V3Cl12 | 25.269 | 12 | −191.20398 |  | 0.2025 |
| VASP | r2scan+rvv10 (spin) | 500 | K5V3Cl12 | 25.269 | 12 | −197.75108 |  | 0.0075 |
| VASP | r2scan+rvv10 (spin) | 500 | K5V3Cl12 | 25.269 | 16 | −197.74960 |  | 0.0078 |
| VASP | r2scan+rvv10 (spin) | 500 | K10V6Cl24 | 25.269 | 9 | −395.25072 |  | 0.1059 |
| VASP | r2scan+rvv10 (spin) | 500 | K5V3Cl12 | 25.269 | 15 | −197.75248 |  | 0.0072 |
| VASP | r2scan+rvv10 (spin) | 600 | K5V3Cl12 | 25.269 | 24 | −197.82698 | 0.049 | 0.0047 |
| VASP | r2scan+rvv10 (spin) | 500 | K6V4Cl18 | 27.425 | 3 | −270.28695 |  | 0.4457 |
| VASP | r2scan+rvv10 (spin) | 600 | K6V4Cl18 | 25.015 | 3 | −270.75924 | 0.008 | 0.0056 |
| VASP | r2scan+rvv10 (spin) | 600 | K6V4Cl18 | 25.015 | 14 | −270.76252 | 0.058 | 0.0031 |
| VASP | r2scan+rvv10 | 500 | K6V4Cl18 | 25.015 | 8 | −265.16789 |  | 1.2724 |
| VASP | r2scan+rvv10 (spin) | 500 | K6V4Cl18 | 25.015 | 8 | −270.65467 |  | 0.0151 |
| VASP | r2scan+rvv10 (spin) | 500 | K6V4Cl18 | 25.015 | 8 | −269.80761 |  | 0.4594 |
| VASP | r2scan+rvv10 (spin) | 500 | K6V4Cl18 | 25.015 | 8 | −270.64942 |  | 0.0139 |
| VASP | r2scan+rvv10 (spin) | 600 | K6V4Cl18 | 25.015 | 10 | −270.76256 | 0.061 | 0.0039 |
